# Phonons of HgGeF6 in DFT: Hg2Ge3Ru3Pb4F44

Calculated with VASP (r²SCAN+rVV10) and phonopy.

## The displacements

| Run | Atom | Displacement (Å) | Energy above the undisplaced cell (meV) | Restoring force over displacement (eV/Å²) | Electronic steps |
| --- | --- | --- | --- | --- | --- |
| 1 | F 1 | −0.0200 0.0000 0.0000 | 7.25 | 14.437 | 10 |
| 2 | F 1 | 0.0100 −0.0173 0.0000 | 5.98 | 7.987 | 11 |
| 3 | F 1 | −0.0091 0.0052 0.0170 | 7.51 | 16.110 | 10 |
| 4 | Ge 49 | −0.0091 0.0052 0.0170 | 11.78 | 37.068 | 10 |
| 5 | Hg 57 | −0.0091 0.0052 0.0170 | 6.06 | 8.519 | 11 |
| 6 | F 1 | 0.0200 0.0000 0.0000 | 7.04 | 13.403 | 13 |
| 7 | F 1 | −0.0100 0.0173 0.0000 | 5.93 | 8.051 | 10 |
| 8 | F 1 | 0.0091 −0.0052 −0.0170 | 7.40 | 14.861 | 12 |
| 9 | Ge 49 | 0.0091 −0.0052 −0.0170 | 11.78 | 37.067 | 11 |
| 10 | Hg 57 | 0.0091 −0.0052 −0.0170 | 6.06 | 8.518 | 11 |

## The run that the report quotes

```
DAV:   4    -0.779077220133E+03   -0.36915E-03   -0.71292E-02  1200   0.163E+00    0.931E-01
DAV:   5    -0.779077278882E+03   -0.58749E-04   -0.48787E-03  1168   0.638E-01    0.224E-01
DAV:   6    -0.779077475367E+03   -0.19649E-03   -0.27324E-03  1312   0.236E-01    0.373E-01
DAV:   7    -0.779077591752E+03   -0.11639E-03   -0.19277E-04  1088   0.802E-02    0.162E-01
DAV:   8    -0.779077636846E+03   -0.45094E-04   -0.10554E-04  1072   0.777E-02    0.154E-01
DAV:   9    -0.779077676041E+03   -0.39195E-04   -0.12843E-05   632   0.260E-02    0.518E-02
DAV:  10    -0.779077676540E+03   -0.49913E-06   -0.43111E-06   544   0.198E-02
   1 F= -.77907768E+03 E0= -.77907768E+03  d E =-.234286E-36
```

```
  FREE ENERGIE OF THE ION-ELECTRON SYSTEM (eV)
  ---------------------------------------------------
  free  energy   TOTEN  =      -779.07767654 eV

  energy  without entropy=     -779.07767654  energy(sigma->0) =     -779.07767654
 POSITION                                       TOTAL-FORCE (eV/Angst)
 -----------------------------------------------------------------------------------
    -11.09544     -1.58141      8.38662        -0.002064      0.001039      0.008877
     -8.58289     -5.93329      8.38662        -0.166233      0.049156      0.133634
     -3.55778     -5.93329      8.38662        -0.000990      0.001227      0.012712
     -6.07033     -1.58141      8.38662        -0.006749      0.000311      0.012363
     -8.58289     -3.03204      3.67221        -0.001580      0.005947      0.000903
     -6.07033     -7.38391      3.67221         0.005021     -0.000755     -0.008083
     -1.04522     -7.38391      3.67221        -0.002633      0.002666      0.002038
     -3.55778     -3.03204      3.67221         0.000261      0.002672      0.001856
     -8.15806     -0.11449      8.38662        -0.004291     -0.003746      0.007585
     -5.64551     -4.46636      8.38662         0.009052     -0.006749      0.012971
     -0.62040     -4.46636      8.38662        -0.011347     -0.020564      0.052070
     -3.13295     -0.11449      8.38662         0.003705     -0.013363      0.011062
     -5.64551     -1.56511      3.67221        -0.002347     -0.002957      0.000997
     -3.13295     -5.91699      3.67221        -0.008722     -0.001711     -0.003604
      1.89216     -5.91699      3.67221        -0.001165     -0.004834     -0.001600
     -0.62040     -1.56511      3.67221        -0.010949      0.005941     -0.008707
     -8.38460     -2.65598      8.38662         0.003206      0.012067      0.014691
    -10.89715      1.69590      8.38662         0.010656     -0.001488      0.006969
     -5.87204      1.69590      8.38662         0.042431      0.074017      0.091350
     -3.35949     -2.65598      8.38662         0.004718     -0.000611      0.007542
     -5.87204     -4.10660      3.67221         0.004108     -0.002859     -0.000693
     -8.38460      0.24527      3.67221        -0.000940     -0.001354     -0.003110
     -3.35949      0.24527      3.67221         0.007415     -0.009773     -0.009548
     -0.84693     -4.10660      3.67221         0.002332      0.002081     -0.000181
     -9.20329     -1.69590      5.75662        -0.005438      0.001616     -0.007014
     -6.69073     -6.04777      5.75662        -0.000389     -0.010551     -0.016736
     -1.66562     -6.04777      5.75662        -0.008324     -0.001516     -0.009777
     -4.17818     -1.69590      5.75662        -0.003359     -0.003036     -0.007374
     -6.69073     -3.14652      1.04221        -0.002787     -0.000910      0.000675
     -4.17818     -7.49839      1.04221         0.039028      0.077753      0.086671
      0.84693     -7.49839      1.04221         0.003175     -0.001782      0.000022
     -1.66562     -3.14652      1.04221        -0.004317      0.011610      0.007766
     -9.42982     -4.23739      5.75662        -0.005182      0.012580     -0.016010
    -11.94238      0.11449      5.75662         0.004352      0.002131     -0.009026
     -6.91727      0.11449      5.75662        -0.002813      0.004804     -0.010725
     -4.40471     -4.23739      5.75662         0.003404      0.003739     -0.006160
     -6.91727     -5.68801      1.04221         0.009384     -0.007019      0.003993
     -9.42982     -1.33614      1.04221        -0.006303     -0.012005      0.043215
     -4.40471     -1.33614      1.04221         0.014660     -0.000003      0.005469
     -1.89216     -5.68801      1.04221         0.001586      0.002970      0.000240
     -6.49244     -2.77046      5.75662         0.004863     -0.002784     -0.008918
     -9.00500      1.58141      5.75662         0.001579     -0.002715     -0.008576
     -3.97989      1.58141      5.75662         0.009989     -0.006053     -0.018983
     -1.46733     -2.77046      5.75662         0.003099      0.000715     -0.009873
     -3.97989     -4.22108      1.04221        -0.002271     -0.005033      0.001448
     -6.49244      0.13079      1.04221         0.003838     -0.004178      0.001600
     -1.46733      0.13079      1.04221        -0.190410      0.044317      0.141910
      1.04522     -4.22108      1.04221         0.002442     -0.004315     -0.001821
     -0.00908      0.00524      0.01703         0.325791     -0.187970     -0.639021
      2.51255     -4.35187      0.00000        -0.008861      0.018211     -0.023128
     -2.51255     -4.35187      0.00000         0.002151     -0.008051     -0.027158
     -5.02511      0.00000      0.00000        -0.022152      0.006356     -0.024528
     -2.51255      1.45062      4.71441        -0.014033      0.016035      0.038833
      0.00000     -2.90125      4.71441         0.007442     -0.020103      0.023913
     -5.02511     -2.90125      4.71441        -0.004506      0.002559      0.015987
     -7.53766      1.45062      4.71441         0.011937      0.000961      0.022309
     -7.53766     -4.35187      7.07162        -0.029974     -0.036911      0.030338
    -10.05022     -0.00000      7.07162        -0.001355      0.001752      0.002765
     -5.02511     -0.00000      7.07162        -0.000274      0.032465      0.020822
     -2.51255     -4.35187      7.07162         0.011496     -0.004702      0.000800
     -5.02511     -5.80250      2.35721        -0.000321      0.032800      0.020685
     -7.53766     -1.45062      2.35721         0.011277     -0.004830      0.000371
     -2.51255     -1.45062      2.35721        -0.030203     -0.037069      0.030360
      0.00000     -5.80250      2.35721        -0.001114      0.001801      0.002539
 -----------------------------------------------------------------------------------
    total drift:                               -0.001763      0.002943     -0.004840
```

## Frequencies at the wave vectors that the supercell holds, in THz

(0.500, 0.000, 0.000): 0.70 1.16 1.24 2.46 3.36 3.57 3.87 4.27 5.01 6.52 6.91 8.17 8.87 9.74 9.75 10.33 10.80 11.48 13.45 16.22 17.72 17.79 18.18 18.62

(0.000, 0.500, 0.000): 1.03 1.34 1.84 2.25 2.92 3.72 3.96 4.20 6.15 6.31 6.68 7.38 9.08 9.40 10.16 10.61 10.64 11.29 14.35 14.62 17.06 17.17 18.86 19.63

(0.000, 0.000, 0.500): 1.32 1.32 1.74 1.97 1.97 3.76 3.92 3.92 6.25 6.25 6.45 9.17 9.70 10.08 10.12 10.12 10.16 10.16 14.34 14.34 17.05 17.05 18.90 20.43
